# The study of a defect in HSE06 for S1: Tl2GaRhF6

Its self-consistent runs, the preliminary ones and those for corrections included. Energies and band edges depend on the cutoff and k-points, and different programs and functionals share no zero. A gap that is reported also takes in k-points off these meshes
| Program | Functional | Cutoff (eV) | Cell | Å³/atom | k-points | Energy (eV) | Band edges on its mesh (eV) | Pressure (GPa) | Largest force (eV/Å) |
| --- | --- | --- | --- | --- | --- | --- | --- | --- | --- |
| Our DFT code | r2scan+rvv10 | 500 | Tl8Ga4Rh4F24 | 15.462 | 10 | −151893.92236 | 7.3143 8.2699 | −0.456 | 0.1113 |
| Our DFT code | r2scan+rvv10 | 500 | Tl8Ga4Rh4F24 | 15.405 | 19 | −151893.93276 | 7.3509 8.2891 | −0.001 | 0.0018 |
| Our DFT code | r2scan+rvv10 | 500 | Tl8Ga4Rh4F24 | 15.405 | 52 | −151893.93281 | 7.3509 8.2698 | −0.001 | 0.0018 |
| Our DFT code | r2scan+rvv10 | 500 | Tl8Ga4Rh4F24 | 15.405 | 37 | −151893.93278 | 7.3509 8.2966 | −0.001 | 0.0017 |
| Our DFT code | r2scan (the frozen core as stored) | 500 | Tl8Ga4Rh4F24 | 15.405 | 10 | −151939.50887 | 7.3728 8.3440 | 1.318 | 0.0259 |
| Our DFT code | r2scan (the frozen core as stored) | 500 | Tl8Ga4Rh4F24 | 15.405 | 37 | −151939.50893 | 7.3727 8.3274 | 1.318 | 0.0259 |
| Our DFT code | r2scan (the frozen core as stored) | 500 | Tl8Ga4Rh4F24 | 15.405 | 37 | −151939.50893 | 7.3727 8.3274 |  |  |
| Our DFT code | hse06 (the frozen core as stored) | 500 | Tl8Ga4Rh4F24 | 15.405 | 6 | −151740.13765 | 6.4633 8.5440 |  |  |
| Our DFT code | r2scan (the frozen core as stored) | 500 | Tl8Ga4Rh4F24 | 15.405 | 26 | −151939.50896 | 7.3727 8.3215 | 1.318 | 0.0259 |
| VASP | r2scan | 420 | Tl8Ga4Rh4F24 | 15.405 | 26 | −726.17973 |  | −2.076 | 0.2004 |
| VASP | r2scan+rvv10 | 420 | Tl8Ga4Rh4F24 | 15.405 | 26 | −714.47920 |  | −3.302 | 0.2153 |
| Our DFT code | r2scan | 500 | Tl8Ga4Rh4F24 | 15.405 | 10 | −151939.54177 | 7.3715 8.3421 | 1.331 | 0.0196 |
| Our DFT code | r2scan | 500 | Tl8Ga4Rh4F24 | 15.405 | 37 | −151939.54183 | 7.3714 8.3254 | 1.331 | 0.0197 |
| Our DFT code | r2scan | 500 | Tl8Ga4Rh4F24 | 15.405 | 26 | −151939.54185 | 7.3714 8.3463 |  |  |

Its other runs
| Program | Run | Functional | Cutoff or basis | Atoms | k-mesh | Charge | Energy (eV) | Levels round the gap (eV) |
| --- | --- | --- | --- | --- | --- | --- | --- | --- |
| VASP | supercell | pbesol | 300 eV | 80 | one point |  | −378.63489 | 2.900 2.920 3.542 3.597 |
| VASP | supercell | pbesol | 300 eV | 79 | one point | +1 | −377.12166 | 2.161 2.164 2.181 2.988 |
| VASP | supercell | pbesol | 300 eV | 79 | one point | +1 | −377.17220 | 2.158 2.163 2.179 3.001 |
| VASP | supercell | pbesol | 300 eV | 79 | one point | +1 | −375.59286 | 2.528 2.532 2.565 2.638 |
| VASP | supercell | pbesol | 300 eV | 79 | one point | +1 | −377.16871 | 2.150 2.155 2.171 2.996 |
| VASP | supercell | pbesol | 300 eV | 79 | one point | +1 | −377.15817 | 2.155 2.160 2.176 3.002 |
| VASP | supercell | pbesol | 300 eV | 79 | one point | +3 | −381.04148 | 1.702 1.714 1.722 1.725 |
| VASP | supercell | pbesol | 300 eV | 79 | one point | +3 | −381.03009 | 1.702 1.714 1.720 1.725 |
| VASP | supercell | pbesol | 300 eV | 79 | one point | -1 | −372.30306 | 2.673 2.708 3.324 3.379 |
| VASP | supercell | pbesol | 300 eV | 79 | one point | -1 | −372.30630 | 2.677 2.701 3.323 3.377 |
| VASP | supercell | pbesol | 300 eV | 79 | one point | -1 | −372.29850 | 2.681 2.706 3.328 3.385 |
| VASP | supercell | pbesol | 300 eV | 79 | one point |  | −374.91548 | 2.338 2.361 3.150 3.204; 2.506 2.513 2.532 3.196 |
| VASP | supercell | pbesol | 300 eV | 79 | one point |  | −374.91677 | 2.332 2.354 3.142 3.198; 2.495 2.502 2.522 3.188 |
| VASP | supercell | r2scan+rvv10 | 420 eV | 80 | one point |  | −1429.05510 | 3.478 3.491 4.531 4.580 |
| VASP | supercell | r2scan+rvv10 | 420 eV | 79 | one point | -1 | −1371.46877 | 3.217 3.226 4.252 4.315 |
